# A pull to the peak of the stress for S2: GdMnSbO5

Its self-consistent runs, the preliminary ones and those for corrections included. Energies and band edges depend on the cutoff and k-points, and different programs and functionals share no zero. A gap that is reported also takes in k-points off these meshes
| Program | Functional | Cutoff (eV) | Cell | Å³/atom | k-points | Energy (eV) | Band edges on its mesh (eV) | Pressure (GPa) | Largest force (eV/Å) |
| --- | --- | --- | --- | --- | --- | --- | --- | --- | --- |
| Our DFT code | r2scan+rvv10 (spin) | 500 | Gd4Mn4Sb4O20 | 12.129 | 14 | −90367.83399 | 12.3191 13.6322 | −0.520 | 0.0596 |
| Our DFT code | r2scan+rvv10 (spin) | 500 | Gd4Mn4Sb4O20 | 12.091 | 14 | −90367.83750 | 12.4006 13.7050 | −0.003 | 0.0035 |
| Our DFT code | r2scan+rvv10 (spin) | 500 | Gd4Mn4Sb4O20 | 12.091 | 38 | −90367.83763 | 12.4024 13.7050 | −0.003 | 0.0035 |
| Our DFT code | r2scan+rvv10 (spin) | 500 | Gd4Mn4Sb4O20 | 12.143 | 14 | −90367.81403 | 12.3097 13.6081 | −0.782 | 0.0009 |
| Our DFT code | r2scan+rvv10 (spin) | 500 | Gd4Mn4Sb4O20 | 12.283 | 14 | −90367.77503 | 12.0619 13.3469 | −2.571 | 0.0012 |
| Our DFT code | r2scan+rvv10 (spin) | 500 | Gd4Mn4Sb4O20 | 12.245 | 14 | −90367.78060 | 12.1194 13.4358 | −2.022 | 0.0006 |
| Our DFT code | r2scan+rvv10 (spin) | 500 | Gd4Mn4Sb4O20 | 12.131 | 14 | −90367.81455 | 12.3331 13.6284 | −0.629 | 0.0010 |
| Our DFT code | r2scan+rvv10 (spin) | 500 | Gd4Mn4Sb4O20 | 12.244 | 14 | −90367.48768 | 12.1857 13.4082 | −2.132 | 0.0015 |
| Our DFT code | r2scan+rvv10 (spin) | 500 | Gd4Mn4Sb4O20 | 12.264 | 14 | −90367.48826 | 12.1508 13.3727 | −2.375 | 0.0013 |
| Our DFT code | r2scan+rvv10 (spin) | 500 | Gd4Mn4Sb4O20 | 12.423 | 14 | −90366.55196 | 11.9149 13.0492 | −3.725 | 0.0023 |
| Our DFT code | r2scan+rvv10 (spin) | 500 | Gd4Mn4Sb4O20 | 12.465 | 14 | −90366.55530 | 11.8477 12.9767 | −4.176 | 0.0111 |
| Our DFT code | r2scan+rvv10 (spin) | 500 | Gd4Mn4Sb4O20 | 12.649 | 14 | −90365.20553 | 11.5658 12.6065 | −4.937 | 0.0068 |
| Our DFT code | r2scan+rvv10 (spin) | 500 | Gd4Mn4Sb4O20 | 12.715 | 14 | −90365.21373 | 11.4671 12.5036 | −5.467 | 0.0075 |
| Our DFT code | r2scan+rvv10 (spin) | 500 | Gd4Mn4Sb4O20 | 12.731 | 14 | −90365.21413 | 11.4445 12.4782 | −5.590 | 0.0066 |
| Our DFT code | r2scan+rvv10 (spin) | 500 | Gd4Mn4Sb4O20 | 12.984 | 14 | −90363.53770 | 11.1847 12.0879 | −6.266 | 0.0075 |
| Our DFT code | r2scan+rvv10 (spin) | 500 | Gd4Mn4Sb4O20 | 12.984 | 32 | −90363.53783 | 11.1847 12.0879 | −6.266 | 0.0075 |
| Our DFT code | r2scan+rvv10 (spin) | 500 | Gd4Mn4Sb4O20 | 13.036 | 32 | −90363.54428 | 11.1373 12.0360 | −6.380 | 0.0083 |
| Our DFT code | r2scan+rvv10 (spin) | 500 | Gd4Mn4Sb4O20 | 13.075 | 32 | −90363.54568 | 11.1109 12.0004 | −6.438 | 0.0082 |
| Our DFT code | r2scan+rvv10 (spin) | 500 | Gd4Mn4Sb4O20 | 13.411 | 32 | −90361.84693 | 11.0499 11.7386 | −4.424 | 0.0085 |
| Our DFT code | r2scan+rvv10 (spin) | 500 | Gd4Mn4Sb4O20 | 13.913 | 32 | −90361.97250 | 10.5221 11.2195 | −5.968 | 0.0052 |
| Our DFT code | r2scan+rvv10 (spin) | 500 | Gd4Mn4Sb4O20 | 13.836 | 32 | −90361.97501 | 10.6304 11.3081 | −5.630 | 0.0085 |
| Our DFT code | r2scan+rvv10 (spin) | 500 | Gd4Mn4Sb4O20 | 12.904 | 14 | −90364.41096 | 11.2308 12.2015 | −6.394 | 0.0091 |
| Our DFT code | r2scan+rvv10 (spin) | 500 | Gd4Mn4Sb4O20 | 12.904 | 32 | −90364.41102 | 11.2308 12.2015 | −6.394 | 0.0090 |
| Our DFT code | r2scan+rvv10 (spin) | 500 | Gd4Mn4Sb4O20 | 12.879 | 32 | −90364.41176 | 11.2681 12.2389 | −6.192 | 0.0056 |
| Our DFT code | r2scan+rvv10 (spin) | 500 | Gd4Mn4Sb4O20 | 13.453 | 32 | −90362.74550 | 11.0605 11.7389 | −5.159 | 0.0125 |
| Our DFT code | r2scan+rvv10 (spin) | 500 | Gd4Mn4Sb4O20 | 13.657 | 32 | −90362.76020 | 10.8096 11.5084 | −5.911 | 0.0069 |
| Our DFT code | r2scan+rvv10 (spin) | 500 | Gd4Mn4Sb4O20 | 13.599 | 32 | −90362.76240 | 10.8940 11.5776 | −5.664 | 0.0114 |
| Our DFT code | r2scan+rvv10 (spin) | 500 | Gd4Mn4Sb4O20 | 12.977 | 32 | −90363.98311 | 11.1591 12.0963 | −6.565 | 0.0081 |
| Our DFT code | r2scan+rvv10 (spin) | 500 | Gd4Mn4Sb4O20 | 13.336 | 32 | −90363.14224 | 11.1698 11.8622 | −5.322 | 0.0085 |
| Our DFT code | r2scan+rvv10 (spin) | 500 | Gd4Mn4Sb4O20 | 13.501 | 32 | −90363.15524 | 10.9841 11.6854 | −5.822 | 0.0053 |
| Our DFT code | r2scan+rvv10 (spin) | 500 | Gd4Mn4Sb4O20 | 13.469 | 32 | −90363.15592 | 11.0325 11.7258 | −5.677 | 0.0073 |
